# The filling of voids for S1: CsZnCuF4

Its self-consistent runs, the preliminary ones and those for corrections included. Energies and band edges depend on the cutoff and k-points, and different programs and functionals share no zero
| Program | Functional | Cutoff (eV) | Cell | Å³/atom | k-points | Energy (eV) | Pressure (GPa) | Largest force (eV/Å) |
| --- | --- | --- | --- | --- | --- | --- | --- | --- |
| VASP | r2scan+rvv10 (spin) | 500 | Cs4Cu4Zn4F16 | 16.087 | 6 | −291.59819 |  | 0.0321 |
| VASP | r2scan+rvv10 | 600 | Cs4Cu4Zn4F16 | 16.061 | 5 | −291.54600 | −0.008 | 0.0035 |
| VASP | r2scan+rvv10 (spin) | 500 | Cs4Cu4Zn4F18 | 15.832 | 7 | −303.26282 |  | 1.9393 |
| VASP | r2scan+rvv10 (spin) | 600 | Cs4Cu4Zn4F18 | 15.954 | 10 | −303.54788 | −0.028 | 0.0272 |
| VASP | r2scan+rvv10 (spin) | 500 | Cs4Cu4Zn4F20 | 15.022 | 6 | −315.74589 |  | 2.0693 |
| VASP | r2scan+rvv10 (spin) | 600 | Cs4Cu4Zn4F20 | 15.248 | 5 | −316.01816 | −0.016 | 0.0301 |
| VASP | r2scan+rvv10 (spin) | 500 | Cs4Cu4Zn4F20 | 15.248 | 6 | −316.12167 |  | 0.0303 |
| VASP | r2scan+rvv10 (spin) | 600 | Cs4Cu4Zn4F20 | 15.235 | 6 | −316.01852 | 0.018 | 0.0096 |
| VASP | r2scan+rvv10 | 500 | Cs4Cu4Zn4F20 | 15.235 | 6 | −314.04405 |  | 0.4648 |
| VASP | r2scan+rvv10 (spin) | 500 | Cs4Cu4Zn4F20 | 15.235 | 6 | −316.12048 |  | 0.0334 |
| VASP | r2scan+rvv10 (spin) | 500 | Cs4Cu4Zn4F20 | 15.235 | 6 | −316.12396 |  | 0.0504 |
| VASP | r2scan+rvv10 (spin) | 500 | Cs4Cu4Zn4F20 | 15.235 | 6 | −316.12372 |  | 0.0786 |
| VASP | r2scan+rvv10 (spin) | 600 | Cs4Cu4Zn4F20 | 15.235 | 18 | −316.01854 | 0.025 | 0.0102 |
| VASP | r2scan+rvv10 (spin) | 600 | Cs4Cu4Zn4F20 | 15.235 | 18 | −316.02188 | −0.035 | 0.0596 |
| VASP | r2scan+rvv10 (spin) | 600 | Cs4Cu4Zn4F20 | 15.235 | 18 | −316.02208 | 0.035 | 0.0315 |
| VASP | r2scan+rvv10 (spin) | 500 | Zn2F4 | 11.515 | 15 | −43.90478 |  | 0.0088 |
| VASP | r2scan+rvv10 | 600 | Zn2F4 | 11.451 | 12 | −43.88317 | −0.113 | 0.0015 |
| VASP | r2scan+rvv10 | 600 | Zn2F4 | 11.451 | 42 | −43.88317 | −0.103 | 0.0016 |
| VASP | r2scan+rvv10 (spin) | 500 | Cs2Cu2F6 | 16.271 | 6 | −114.24222 |  | 0.2403 |
| VASP | r2scan+rvv10 (spin) | 600 | Cs2Cu2F6 | 15.713 | 6 | −114.24158 | 0.119 | 0.0322 |
| VASP | r2scan+rvv10 (spin) | 600 | Cs2Cu2F6 | 15.713 | 21 | −114.24237 | 0.111 | 0.0344 |
| VASP | r2scan+rvv10 | 500 | Cs2Cu2F6 | 15.713 | 12 | −113.78555 |  | 0.1536 |
| VASP | r2scan+rvv10 (spin) | 500 | Cs2Cu2F6 | 15.713 | 12 | −114.27280 |  | 0.0201 |
| VASP | r2scan+rvv10 (spin) | 500 | Cs2Cu2F6 | 15.713 | 12 | −114.39454 |  | 0.0826 |
| VASP | r2scan+rvv10 (spin) | 500 | Cs4Cu4F12 | 15.713 | 10 | −228.82531 |  | 0.0356 |
| VASP | r2scan+rvv10 (spin) | 500 | Cs2Cu2F6 | 15.713 | 13 | −114.27489 |  | 0.0209 |
| VASP | r2scan+rvv10 (spin) | 500 | Cs4Cu4F12 | 15.713 | 10 | −228.54831 |  | 0.0244 |
| VASP | r2scan+rvv10 (spin) | 600 | Cs4Cu4F12 | 15.713 | 15 | −228.75810 | −0.278 | 0.0448 |
| VASP | r2scan+rvv10 (spin) | 600 | Cs4Cu4Zn4F20 | 15.235 | 18 | −316.02209 | −0.023 | 0.0323 |
